# A swap for S1: CsZnCuF4

Its self-consistent runs, the preliminary ones and those for corrections included. Energies and band edges depend on the cutoff and k-points, and different programs and functionals share no zero. A gap that is reported also takes in k-points off these meshes
| Program | Functional | Cutoff (eV) | Cell | Å³/atom | k-points | Energy (eV) | Band edges on its mesh (eV) | Pressure (GPa) | Largest force (eV/Å) |
| --- | --- | --- | --- | --- | --- | --- | --- | --- | --- |
| Our DFT code | r2scan+rvv10 | 500 | Cs4Cu4Zn4F16 | 16.087 | 10 | −75522.70652 | 5.9349 7.7145 | −0.192 | 0.0276 |
| Our DFT code | r2scan+rvv10 | 500 | Cs4Cu4Zn4F16 | 16.055 | 10 | −75522.70760 | 5.9593 7.7485 | 0.003 | 0.0029 |
| Our DFT code | r2scan+rvv10 | 500 | Cs4Cu4Zn4F16 | 16.055 | 30 | −75522.70753 | 5.9593 7.7485 | 0.003 | 0.0029 |
| Our DFT code | r2scan+rvv10 | 500 | Cs16Cu16Zn16F64 | 16.055 | 4 | −302089.48578 | 6.9880 7.7621 | 0.237 | 0.0081 |
| Our DFT code | r2scan+rvv10 (spin) | 500 | Cs16Cu16Zn16F64 | 16.055 | 4 | −302089.48578 | 6.9880 7.7621 | 0.237 | 0.0080 |
| Our DFT code | r2scan+rvv10 | 500 | Cs16Cu16Zn16F64 | 16.055 | 4 | −302088.54072 |  | 0.200 | 0.0104 |
| Our DFT code | r2scan+rvv10 (spin) | 500 | Cs16Cu16Zn16F64 | 16.055 | 4 | −302088.71615 |  | 0.209 | 0.3201 |
| Our DFT code | r2scan+rvv10 (spin) | 500 | Cs16Cu16Zn16F64 | 16.055 | 4 | −302088.92560 |  | 0.123 | 0.0164 |
| Our DFT code | r2scan+rvv10 | 500 | Cs4Cu4Zn4F16 | 16.055 | 10 | −75522.70745 | 5.9593 7.7486 | 0.003 | 0.0029 |
| Our DFT code | r2scan+rvv10 | 500 | Cs4Cu4Zn4F16 | 16.055 | 10 | −75522.70760 | 5.9593 7.7485 |  |  |
| Our DFT code | r2scan+rvv10 | 500 | Cs16Cu16Zn16F64 | 16.055 | 4 | −302089.13478 |  | 0.417 | 0.0267 |
| Our DFT code | r2scan+rvv10 (spin) | 500 | Cs16Cu16Zn16F64 | 16.055 | 4 | −302089.13478 |  | 0.417 | 0.0267 |
| Our DFT code | r2scan+rvv10 | 500 | Cs4Cu4Zn4F16 | 16.055 | 26 | −75522.70754 | 5.9593 7.7485 | 0.003 | 0.0029 |
| Our DFT code | r2scan+rvv10 | 500 | Cs16Cu16Zn16F64 | 16.055 | 10 | −302089.48589 | 6.9896 7.7621 | 0.237 | 0.0080 |
| Our DFT code | r2scan+rvv10 | 500 | Cs16Cu16Zn16F64 | 16.055 | 4 | −302090.82766 | 5.9583 7.7479 | −0.004 | 0.0122 |
| Our DFT code | r2scan+rvv10 | 500 | Cs16Cu16Zn16F64 | 16.055 | 10 | −302090.82802 | 5.9583 7.7479 | −0.004 | 0.0122 |
